# A search for the first reaction for F1-1: Na4SrTe2F2

Its self-consistent runs, the preliminary ones and those for corrections included. Energies and band edges depend on the cutoff and k-points, and different programs and functionals share no zero
| Program | Functional | Cutoff (eV) | Cell | Å³/atom | k-points | Energy (eV) | Pressure (GPa) | Largest force (eV/Å) |
| --- | --- | --- | --- | --- | --- | --- | --- | --- |
| VASP | r2scan+rvv10 (spin) | 500 | Sr1F2 | 16.284 | 10 | −38.01568 |  | 0.0000 |
| VASP | r2scan+rvv10 | 600 | Sr1F2 | 15.960 | 8 | −38.01176 | 0.040 | 0.0000 |
| VASP | r2scan+rvv10 | 600 | Sr1F2 | 15.960 | 22 | −38.01267 | 0.046 | 0.0000 |
| VASP | r2scan+rvv10 (spin) | 500 | Sr1Te1 | 37.792 | 8 | −48.85987 |  | 0.0000 |
| VASP | r2scan+rvv10 | 600 | Sr1Te1 | 37.225 | 8 | −48.86227 | −0.003 | 0.0000 |
| VASP | r2scan+rvv10 | 600 | Sr1Te1 | 37.225 | 20 | −48.87360 | −0.071 | 0.0000 |
| VASP | r2scan+rvv10 (spin) | 500 | Na3Te1F1 | 20.095 | 8 | −47.29690 |  | 0.0000 |
| VASP | r2scan+rvv10 | 600 | Na3Te1F1 | 19.891 | 6 | −47.28407 | −0.008 | 0.0000 |
| VASP | r2scan+rvv10 | 600 | Na3Te1F1 | 19.891 | 19 | −47.29899 | 0.017 | 0.0000 |
| VASP | r2scan+rvv10 | 600 | C1O2 | 650.000 | 1 | −25.19194 | −0.000 | 0.0065 |
| VASP | r2scan+rvv10 | 600 | C1O2 | 650.000 | 1 | −25.19194 | −0.000 | 0.0066 |
| VASP | r2scan+rvv10 (spin) | 500 | C4O8 | 17.268 | 4 | −101.83379 |  | 0.3835 |
| VASP | r2scan+rvv10 | 600 | C4O8 | 13.412 | 4 | −102.13509 | −0.075 | 0.0238 |
| VASP | r2scan+rvv10 | 600 | C4O8 | 13.446 | 4 | −102.13466 | −0.008 | 0.0006 |
| VASP | r2scan+rvv10 | 600 | C4O8 | 13.446 | 15 | −102.13500 | −0.185 | 0.0004 |
| VASP | r2scan+rvv10 (spin) | 500 | C4O8 | 14.733 | 6 | −102.00402 |  | 0.3249 |
| VASP | r2scan+rvv10 | 600 | C4O8 | 13.441 | 4 | −102.13432 | −0.038 | 0.0099 |
| VASP | r2scan+rvv10 | 600 | C4O8 | 13.441 | 15 | −102.13514 | −0.208 | 0.0097 |
| VASP | r2scan+rvv10 (spin) | 500 | C2O4 | 14.759 | 18 | −50.96311 |  | 0.3321 |
| VASP | r2scan+rvv10 | 600 | C2O4 | 13.429 | 15 | −51.01568 | −0.078 | 0.0307 |
| VASP | r2scan+rvv10 | 600 | C2O4 | 13.429 | 60 | −51.01582 | −0.232 | 0.0301 |
| VASP | r2scan+rvv10 (spin) | 500 | Na12Te36 | 32.984 | 2 | −970.96861 |  | 0.1124 |
| VASP | r2scan+rvv10 | 600 | Na12Te36 | 31.559 | 2 | −971.21063 | 0.017 | 0.0146 |
| VASP | r2scan+rvv10 | 600 | Na12Te36 | 31.559 | 7 | −971.24126 | −0.015 | 0.0323 |
| VASP | r2scan+rvv10 (spin) | 500 | Sr4C4O12 | 12.900 | 10 | −236.97039 |  | 0.2003 |
| VASP | r2scan+rvv10 | 600 | Sr4C4O12 | 12.672 | 8 | −237.03718 | 0.018 | 0.0064 |
| VASP | r2scan+rvv10 | 600 | Sr4C4O12 | 12.672 | 24 | −237.03838 | −0.061 | 0.0082 |
| VASP | r2scan+rvv10 (spin) | 500 | Na1F1 | 12.387 | 16 | −12.08489 |  | 0.0000 |
| VASP | r2scan+rvv10 | 600 | Na1F1 | 11.807 | 10 | −12.09076 | −0.020 | 0.0000 |
| VASP | r2scan+rvv10 | 600 | Na1F1 | 11.807 | 35 | −12.09080 | 0.127 | 0.0000 |
| VASP | r2scan+rvv10 (spin) | 500 | Na2Te1 | 31.950 | 8 | −35.13751 |  | 0.0000 |
| VASP | r2scan+rvv10 | 600 | Na2Te1 | 31.648 | 4 | −35.10225 | −0.007 | 0.0000 |
| VASP | r2scan+rvv10 | 600 | Na2Te1 | 31.648 | 16 | −35.14547 | −0.074 | 0.0000 |
